# Powder patterns and thermal motion: Ca3Cr2Ga2O3F18, polymorph S16

DFT here is VASP in r²SCAN+rVV10.

The nominal charges in Ca3Cr2Ga2O3F18 are Ca +2, Cr +6, Ga +3, O -2 and F -1.

Conventional cell of polymorph S16 at 300 K, from DFT's static cell and the learned potential's expansion by zero-point and thermal motion together
| Space group | a (Å) | b | c | α (°) | β | γ |
| --- | --- | --- | --- | --- | --- | --- |
| P1 | 6.972 | 7.285 | 8.694 | 90.8 | 106.2 | 113.7 |

Its highest X-ray peaks from 2θ = 3.1° to 70°, simulated for a wavelength of 1.5406 Å and lines 0.12° wide, each given by the reflection that adds the most at its top, and how far the learned potential's own cell would shift that
| h k l | d (Å) | 2θ (°) | Peak's height (highest = 100) | Shift in 2θ (°) |
| --- | --- | --- | --- | --- |
| 0 0 1 | 8.263 | 10.70 | 47 | −0.05 |
| 0 1 0 | 6.600 | 13.41 | 100 | −0.18 |
| 1 0 0 | 6.066 | 14.59 | 93 | −0.04 |
| 1 1 −1 | 3.827 | 23.23 | 78 | −0.02 |
| −1 1 2 | 3.694 | 24.07 | 57 | −0.17 |
| 2 −1 0 | 3.345 | 26.63 | 55 | −0.04 |

Mean square displacements in S16 at 300 K, in the learned potential (Å²)
| O | F | Ca | Cr | Ga |
| --- | --- | --- | --- | --- |
| 0.0511 | 0.0140 | 0.0104 | 0.0089 | 0.0085 |

Limits and warnings
Texture, absorption, anomalous scattering and diffuse scattering are left out.
The neutron pattern is the nuclei's alone, with no magnetic lines.
In S16 64% of the rms force at 300 K isn't harmonic, so its values at that temperature and above are rough.
For O in S16 54% of the rms force isn't harmonic at 100 K, so that element's motion is rough from there.
No separate long-range electric term is added to the phonons, so the splitting of longitudinal from transverse optical modes is missing at Γ and rough near it.
